# A pull to the peak of the stress for F2-3: GeRh8Au3

Its self-consistent runs, the preliminary ones and those for corrections included. Energies and band edges depend on the cutoff and k-points, and different programs and functionals share no zero
| Program | Functional | Cutoff (eV) | Cell | Å³/atom | k-points | Energy (eV) | Pressure (GPa) | Largest force (eV/Å) |
| --- | --- | --- | --- | --- | --- | --- | --- | --- |
| Our DFT code | r2scan+rvv10 | 500 | Rh32Au12Ge4 | 14.554 | 27 | −380373.48831 | −0.000 | 0.0004 |
| Our DFT code | r2scan+rvv10 | 500 | Rh32Au12Ge4 | 14.554 | 48 | −380373.45781 | 0.009 | 0.0057 |
| Our DFT code | r2scan+rvv10 | 500 | Rh32Au12Ge4 | 14.617 | 39 | −380373.42853 | −1.091 | 0.0011 |
| Our DFT code | r2scan+rvv10 | 500 | Rh32Au12Ge4 | 14.764 | 39 | −380373.32882 | −3.332 | 0.0025 |
| Our DFT code | r2scan+rvv10 | 500 | Rh32Au12Ge4 | 14.764 | 39 | −380373.34630 | −3.106 | 0.0007 |
| Our DFT code | r2scan+rvv10 | 500 | Rh32Au12Ge4 | 14.616 | 39 | −380373.39754 | −1.062 | 0.0010 |
| Our DFT code | r2scan+rvv10 | 500 | Rh32Au12Ge4 | 14.584 | 39 | −380373.43171 | −0.570 | 0.0011 |
| Our DFT code | r2scan+rvv10 | 500 | Rh32Au12Ge4 | 14.586 | 39 | −380373.43170 | −0.601 | 0.0014 |
| Our DFT code | r2scan+rvv10 | 500 | Rh32Au12Ge4 | 14.671 | 39 | −380372.84982 | −1.908 | 0.0003 |
| Our DFT code | r2scan+rvv10 | 500 | Rh32Au12Ge4 | 14.709 | 39 | −380372.85204 | −2.473 | 0.0018 |
| Our DFT code | r2scan+rvv10 | 500 | Rh32Au12Ge4 | 14.703 | 39 | −380372.85226 | −2.379 | 0.0004 |
| Our DFT code | r2scan+rvv10 | 500 | Rh32Au12Ge4 | 14.836 | 39 | −380371.09287 | −3.745 | 0.0085 |
| Our DFT code | r2scan+rvv10 | 500 | Rh32Au12Ge4 | 14.883 | 39 | −380371.09923 | −4.434 | 0.0020 |
| Our DFT code | r2scan+rvv10 | 500 | Rh32Au12Ge4 | 15.040 | 39 | −380368.46493 | −5.347 | 0.0032 |
| Our DFT code | r2scan+rvv10 | 500 | Rh32Au12Ge4 | 15.092 | 39 | −380368.47166 | −6.086 | 0.0023 |
| Our DFT code | r2scan+rvv10 | 500 | Rh32Au12Ge4 | 15.281 | 39 | −380365.25318 | −6.698 | 0.0046 |
| Our DFT code | r2scan+rvv10 | 500 | Rh32Au12Ge4 | 15.322 | 39 | −380365.25704 | −7.249 | 0.0012 |
| Our DFT code | r2scan+rvv10 | 500 | Rh32Au12Ge4 | 15.533 | 39 | −380361.61955 | −7.528 | 0.0058 |
| Our DFT code | r2scan+rvv10 | 500 | Rh32Au12Ge4 | 15.580 | 39 | −380361.62414 | −8.128 | 0.0011 |
| Our DFT code | r2scan+rvv10 | 500 | Rh32Au12Ge4 | 15.822 | 39 | −380357.69343 | −8.223 | 0.0027 |
| Our DFT code | r2scan+rvv10 | 500 | Rh32Au12Ge4 | 15.869 | 39 | −380357.69831 | −8.795 | 0.0013 |
| Our DFT code | r2scan+rvv10 | 500 | Rh32Au12Ge4 | 16.145 | 39 | −380353.56794 | −8.764 | 0.0071 |
| Our DFT code | r2scan+rvv10 | 500 | Rh32Au12Ge4 | 16.187 | 39 | −380353.62195 | −8.830 | 0.0052 |
| Our DFT code | r2scan+rvv10 | 500 | Rh32Au12Ge4 | 16.271 | 39 | −380353.61314 | −9.674 | 0.0032 |
| Our DFT code | r2scan+rvv10 | 500 | Rh32Au12Ge4 | 16.216 | 39 | −380353.62451 | −9.125 | 0.0020 |
| Our DFT code | r2scan+rvv10 | 500 | Rh32Au12Ge4 | 16.554 | 39 | −380349.52413 | −8.774 | 0.0053 |
| Our DFT code | r2scan+rvv10 | 500 | Rh32Au12Ge4 | 16.593 | 39 | −380349.53833 | −9.089 | 0.0088 |
| Our DFT code | r2scan+rvv10 | 500 | Rh32Au12Ge4 | 16.605 | 39 | −380349.54331 | −9.152 | 0.0055 |
| Our DFT code | r2scan+rvv10 | 500 | Rh32Au12Ge4 | 16.612 | 39 | −380349.54887 | −9.152 | 0.0031 |
| Our DFT code | r2scan+rvv10 | 500 | Rh32Au12Ge4 | 16.604 | 39 | −380349.55254 | −9.038 | 0.0020 |
| Our DFT code | r2scan+rvv10 | 500 | Rh32Au12Ge4 | 16.594 | 39 | −380349.55360 | −8.924 | 0.0016 |
| Our DFT code | r2scan+rvv10 | 500 | Rh32Au12Ge4 | 16.591 | 39 | −380349.55325 | −8.870 | 0.0020 |
| Our DFT code | r2scan+rvv10 | 500 | Rh32Au12Ge4 | 16.565 | 39 | −380350.95366 | −6.923 | 0.0060 |
| Our DFT code | r2scan+rvv10 | 500 | Rh32Au12Ge4 | 16.501 | 39 | −380351.01410 | −6.885 | 0.0042 |
| Our DFT code | r2scan+rvv10 | 500 | Rh32Au12Ge4 | 16.398 | 39 | −380351.65386 | −6.092 | 0.0082 |
| Our DFT code | r2scan+rvv10 | 500 | Rh32Au12Ge4 | 16.258 | 39 | −380354.55772 | −5.894 | 0.0065 |
| Our DFT code | r2scan+rvv10 | 500 | Rh32Au12Ge4 | 16.081 | 39 | −380357.70733 | −6.290 | 0.0031 |
| Our DFT code | r2scan+rvv10 | 500 | Rh32Au12Ge4 | 15.863 | 39 | −380360.09151 | −6.492 | 0.0072 |
| Our DFT code | r2scan+rvv10 | 500 | Rh32Au12Ge4 | 16.938 | 39 | −380347.31337 | −8.122 | 0.0041 |
| Our DFT code | r2scan+rvv10 | 500 | Rh32Au12Ge4 | 16.902 | 39 | −380347.37434 | −8.423 | 0.0044 |
| Our DFT code | r2scan+rvv10 | 500 | Rh32Au12Ge4 | 16.811 | 39 | −380347.77519 | −7.945 | 0.0064 |
| Our DFT code | r2scan+rvv10 | 500 | Rh32Au12Ge4 | 16.680 | 39 | −380350.36998 | −7.273 | 0.0046 |
| Our DFT code | r2scan+rvv10 | 500 | Rh32Au12Ge4 | 16.511 | 39 | −380353.50437 | −7.695 | 0.0079 |
| Our DFT code | r2scan+rvv10 | 500 | Rh32Au12Ge4 | 16.298 | 39 | −380356.06626 | −8.067 | 0.0067 |
| Our DFT code | r2scan+rvv10 | 500 | Rh32Au12Ge4 | 16.051 | 39 | −380357.48589 | −7.547 | 0.0045 |
| Our DFT code | r2scan+rvv10 | 500 | Rh32Au12Ge4 | 15.983 | 39 | −380357.73999 | −7.771 | 0.0054 |
| Our DFT code | r2scan+rvv10 | 500 | Rh32Au12Ge4 | 16.130 | 39 | −380357.82763 | −9.382 | 0.0088 |
| Our DFT code | r2scan+rvv10 | 500 | Rh32Au12Ge4 | 16.132 | 39 | −380357.83929 | −9.343 | 0.0047 |
| Our DFT code | r2scan+rvv10 | 500 | Rh32Au12Ge4 | 16.109 | 39 | −380357.84667 | −9.101 | 0.0104 |
| Our DFT code | r2scan+rvv10 | 500 | Rh32Au12Ge4 | 16.092 | 39 | −380357.84888 | −8.969 | 0.0055 |
